# The insertion of one atom for S1: Mg3TeI10

Its self-consistent runs, the preliminary ones and those for corrections included. Energies and band edges depend on the cutoff and k-points, and different programs and functionals share no zero
| Program | Functional | Cutoff (eV) | Cell | Å³/atom | k-points | Energy (eV) | Pressure (GPa) | Largest force (eV/Å) |
| --- | --- | --- | --- | --- | --- | --- | --- | --- |
| VASP | r2scan+rvv10 | 600 | Mg7Te2I20 | 37.596 | 4 | −591.11030 | −0.002 | 0.2042 |
| VASP | r2scan+rvv10 (spin) | 600 | Mg7Te2I20 | 37.596 | 4 | −591.11030 | −0.004 | 0.2042 |
| VASP | r2scan+rvv10 (spin) | 600 | Mg7Te2I20 | 37.596 | 4 | −591.11031 | −0.004 | 0.2040 |
| VASP | r2scan+rvv10 | 600 | Mg7Te2I20 | 37.607 | 4 | −591.13327 | −0.001 | 0.0056 |
| VASP | r2scan+rvv10 | 600 | Mg7Te2I20 | 37.607 | 7 | −591.13110 | −0.003 | 0.0070 |
| VASP | r2scan+rvv10 | 600 | Mg6Te2I20 | 37.129 | 4 | −584.65622 | −0.002 | 0.0026 |
| VASP | r2scan+rvv10 | 600 | Mg6Te2I20 | 37.129 | 7 | −584.65579 | −0.006 | 0.0095 |
| VASP | r2scan+rvv10 | 600 | Mg6Te2I20 | 37.108 | 4 | −584.65551 | 0.030 | 0.0199 |
| VASP | r2scan+rvv10 | 600 | Mg6Te2I20 | 37.108 | 7 | −584.65524 | 0.025 | 0.0176 |
| VASP | r2scan+rvv10 | 600 | Mg7Te2I20 | 37.607 | 7 | −591.13136 | −0.010 | 0.0069 |
| VASP | r2scan+rvv10 (spin) | 500 | Mg1I2 | 36.276 | 12 | −56.35275 |  | 0.0445 |
| VASP | r2scan+rvv10 | 600 | Mg1I2 | 34.425 | 7 | −56.37013 | −0.008 | 0.0004 |
| VASP | r2scan+rvv10 | 600 | Mg1I2 | 34.425 | 31 | −56.37313 | −0.014 | 0.0041 |
| VASP | r2scan+rvv10 (spin) | 500 | Te4I4 | 41.315 | 10 | −198.98969 |  | 0.1679 |
| VASP | r2scan+rvv10 | 600 | Te4I4 | 39.146 | 8 | −199.06549 | −0.005 | 0.0024 |
| VASP | r2scan+rvv10 | 600 | Te4I4 | 39.146 | 41 | −199.08657 | −0.036 | 0.0315 |
| VASP | r2scan+rvv10 (spin) | 500 | Mg2Te2I12 | 41.966 | 4 | −359.17199 |  | 0.0380 |
| VASP | r2scan+rvv10 | 600 | Mg2Te2I12 | 39.559 | 4 | −359.27643 | −0.004 | 0.0014 |
| VASP | r2scan+rvv10 | 600 | Mg2Te2I12 | 39.559 | 13 | −359.29646 | −0.024 | 0.0198 |
